# Optical properties: CsRbZn3AuH9, polymorph S36

The nominal charges in CsRbZn3AuH9 are Cs +1, Rb +1, Zn +2, Au +1 and H -1.

Optical properties of CsRbZn3AuH9 in polymorph S36
Structure: S36 (P1), 60 atoms
Method: independent electrons in r²SCAN+rVV10, shifted by 0.23 eV to HSE06's gap
Left out: excitons, local fields (not in the ±; a field response has them), transitions that need a phonon, spin–orbit coupling in the spectrum, bands over 23 eV up
Not converged: absorption just above the edge, and so its onset and a film's efficiency
Not converged with the k-mesh: the permittivity and index
Not converged with the k-mesh: the birefringence


VASP, diagonal of the static dielectric tensor before the shift (principal values and birefringence use the whole tensor)
     E(ev)        X           Y           Z
    0.000000    4.334602   10.808045    8.646602
mean from a separate sum over the same dipoles, which the values below use: 7.90

VASP, HSE06's levels at the band edges (eV)
 k-point     8 :       0.5000    0.5000    0.5000
  band No.  band energies     occupation
    163       0.4261      2.00000
    164       2.0339      2.00000
    165       3.1419      0.00000
    166       3.5091      0.00000
 k-point     1 :       0.0000    0.0000    0.0000
  band No.  band energies     occupation
    163       0.4781      2.00000
    164       1.9841      2.00000
    165       3.1358      0.00000
    166       3.5727      0.00000

Direct transitions in r²SCAN+rVV10, with oscillator strengths f along x, y, z
lowest: 0.876 eV at (-0.333, 0.333, 0.333), (Zn p 39%, Au p 33% and Zn s 10%) → (Au d 32%, Zn p 28% and Zn s 16%), f = 0.0051, 6.6400, 5.3289

First and highest prominent peaks of the mean ε₂ below 11 eV
1.26 eV: 12.22, Zn p → Au d 12% and Zn p → Zn p 10%
4.54 eV: 4.32
5.42 eV: 5.21

Highest prominent peak of the loss function below 23 eV
1.6 eV: 0.50
at the end of that range it is higher, 1.47, so that peak isn't the main loss
the last 2 eV aren't reliable (no local fields, and the bands are running out)

Colour of daylight after 10 µm (CIELAB)
after the shift: L* 0, a* 0, b* 0
with no shift: L* 0, a* 0, b* 0

Values (± is the change between k-meshes, and at least the last digit)
Gap in r²SCAN+rVV10 (eV): 0.87
Gap in HSE06 (eV): 1.10 ± 0.08
Least direct gap after the shift (eV): 1.11 ± 0.08
Gap in HSE06 with r²SCAN's spin–orbit change (eV): 1.10 ± 0.08
Mean electronic permittivity after the shift: 7.10 ± 1.20
Most that the missing bands could add to it, by the sum rule: 0.38
Mean permittivity with no shift: 7.90
Mean index at 1550 nm: 2.864 ± 0.256
Birefringence at 1550 nm without local fields: 2.534 ± 0.767
Energy at which absorption first reaches 1 per µm (eV): 1.11 ± 0.08
Absorption 0.5 eV above the least direct gap (1/µm): 7.0 ± 21.8
Ideal solar efficiency of a 500 nm film (%): 30.7 ± 1.6
Solar limit of a perfect absorber with the same gap (%): 32.9 ± 0.5

Wall time and hardware
Rough PBE steps, only to start the orbitals (for the spectrum), in VASP at 600 eV, 60 atoms of S36 (P1), 14 k-points, 225 bands: 394 s on 60 CPU cores (Intel(R) Xeon(R) Processor)
r²SCAN+rVV10, self-consistent (for the spectrum), in VASP at 600 eV, 60 atoms of S36 (P1), 14 k-points, 225 bands: 1200 s on 60 CPU cores (Intel(R) Xeon(R) Processor)
r²SCAN+rVV10, dielectric function at the held density (for the spectrum), in VASP at 600 eV, 60 atoms of S36 (P1), 6 k-points, 480 bands: 274 s on 60 CPU cores (Intel(R) Xeon(R) Processor)
r²SCAN+rVV10, dielectric function at the held density (for the spectrum), in VASP at 600 eV, 60 atoms of S36 (P1), 18 k-points, 480 bands: 891 s on 60 CPU cores (Intel(R) Xeon(R) Processor)
r²SCAN+rVV10, dipoles at single k-points at the held density (for the spectrum), in VASP at 600 eV, 60 atoms of S36 (P1), 3 k-points, 240 bands: 215 s on 60 CPU cores (Intel(R) Xeon(R) Processor)
Rough PBE steps, only to start the orbitals (for HSE06's gap; the 2 starts that it took to settle the electrons), in VASP at 500 eV, 60 atoms of S36 (P1), 8 k-points, 225 bands: 269 s on 60 CPU cores (Intel(R) Xeon(R) Processor)
r²SCAN, self-consistent (for HSE06's gap; the 2 passes that it took to settle the electrons), in VASP at 500 eV, 60 atoms of S36 (P1), 8 k-points, 225 bands: 1058 s on 60 CPU cores (Intel(R) Xeon(R) Processor)
r²SCAN, continued with the band edges' points (for HSE06's gap), in VASP at 500 eV, 60 atoms of S36 (P1), 9 k-points, 220 bands: 231 s on 60 CPU cores (Intel(R) Xeon(R) Processor)
HSE06, self-consistent from converged r²SCAN orbitals (for HSE06's gap), in VASP at 500 eV, 60 atoms of S36 (P1), 9 k-points, 200 bands: 2188 s on 60 CPU cores (Intel(R) Xeon(R) Processor)
Rough PBE steps, only to start the orbitals (for the error bar of HSE06's gap), in VASP at 500 eV, 60 atoms of S36 (P1), 2 k-points, 225 bands: 55 s on 60 CPU cores (Intel(R) Xeon(R) Processor)
r²SCAN, self-consistent (for the error bar of HSE06's gap), in VASP at 500 eV, 60 atoms of S36 (P1), 2 k-points, 225 bands: 87 s on 60 CPU cores (Intel(R) Xeon(R) Processor)
r²SCAN, continued with the band edges' points (for the error bar of HSE06's gap), in VASP at 500 eV, 60 atoms of S36 (P1), 3 k-points, 220 bands: 78 s on 60 CPU cores (Intel(R) Xeon(R) Processor)
HSE06, self-consistent from converged r²SCAN orbitals (for the error bar of HSE06's gap), in VASP at 500 eV, 60 atoms of S36 (P1), 3 k-points, 200 bands: 259 s on 60 CPU cores (Intel(R) Xeon(R) Processor)
Rough PBE steps, only to start the orbitals (for the spin–orbit change), in VASP at 500 eV, 60 atoms of S36 (P1), 8 k-points, 225 bands: 99 s on 60 CPU cores (Intel(R) Xeon(R) Processor)
r²SCAN, self-consistent (for the spin–orbit change), in VASP at 500 eV, 60 atoms of S36 (P1), 8 k-points, 225 bands: 119 s on 60 CPU cores (Intel(R) Xeon(R) Processor)
r²SCAN, continued with the band edges' points (for the spin–orbit change), in VASP at 500 eV, 60 atoms of S36 (P1), 9 k-points, 220 bands: 118 s on 60 CPU cores (Intel(R) Xeon(R) Processor)
Rough PBE steps, only to start the orbitals of spinors (for the spin–orbit change), in VASP at 500 eV, 60 atoms of S36 (P1), 8 k-points, 450 bands: 337 s on 60 CPU cores (Intel(R) Xeon(R) Processor)
r²SCAN with spin–orbit coupling, self-consistent (for the spin–orbit change), in VASP at 500 eV, 60 atoms of S36 (P1), 8 k-points, 450 bands: 1203 s on 60 CPU cores (Intel(R) Xeon(R) Processor)
r²SCAN with spin–orbit coupling, continued with the band edges' points (for the spin–orbit change), in VASP at 500 eV, 60 atoms of S36 (P1), 9 k-points, 450 bands: 486 s on 60 CPU cores (Intel(R) Xeon(R) Processor)

Further known sources of error: the limited number of empty bands.
